# More states and competing phases in DFT: BaEuZnBr6

DFT here is VASP in r²SCAN+rVV10.

S314, as DFT relaxed it:
P-1; a 6.853, b 9.798, c 16.012, α 90.1, β 90.1, γ 91.3
Ba 2i 0.041 0.254 0.696
Ba 2i 0.545 0.757 0.053
Eu 2i 0.957 0.744 0.804
Eu 2i 0.541 0.753 0.555
Zn 1c 0.000 0.500 0.000
Zn 2i 0.491 0.995 0.743
Zn 1g 0.000 0.500 0.500
Br 2i 0.580 0.246 0.753
Br 2i 0.336 0.055 0.108
Br 2i 0.913 0.247 0.010
Br 2i 0.834 0.558 0.653
Br 2i 0.376 0.748 0.732
Br 2i 0.816 0.940 0.665
Br 2i 0.319 0.453 0.090
Br 2i 0.172 0.038 0.833
Br 2i 0.165 0.459 0.851
Br 2i 0.336 0.048 0.590
Br 2i 0.884 0.254 0.508
Br 2i 0.325 0.446 0.579
Ba has 9 Br at 3.19–3.85 Å; Eu has 8 Br at 3.05–3.34 Å; Zn has 6 Br at 2.52–2.77 Å.

The relaxation of S314 on the coarser k-mesh, printed by the script:
step   energy/eV  volume/Å³  force/(eV/Å)  pressure/GPa  cycles
   1  -682.63669   1067.596        0.1095          0.35      35
   2  -682.62558   1089.086        0.1082        -0.189      21
   3  -682.65888   1074.899        0.0152        -0.007      31

VASP's OSZICAR for S314, on the final 4×3×2 k-mesh:
       N       E                     dE             d eps       ncg     rms          rms(c)
DAV:   1     0.429634185074E+04    0.42963E+04   -0.13121E+05 13764   0.202E+03
DAV:   2     0.780464720756E+03   -0.35159E+04   -0.32617E+04 14358   0.583E+02
DAV:   3    -0.405445112356E+03   -0.11859E+04   -0.10869E+04 18628   0.325E+02
DAV:   4    -0.700091061551E+03   -0.29465E+03   -0.28238E+03 20596   0.200E+02
DAV:   5    -0.733201761308E+03   -0.33111E+02   -0.32616E+02 22592   0.878E+01
DAV:   6    -0.735447404841E+03   -0.22456E+01   -0.22213E+01 23944   0.213E+01    0.724E+01
DAV:   7    -0.681862809423E+03    0.53585E+02   -0.26010E+01 20264   0.535E+01    0.450E+01
DAV:   8    -0.682354621358E+03   -0.49181E+00   -0.91109E+00 21848   0.137E+01    0.333E+01
DAV:   9    -0.682266648840E+03    0.87973E-01   -0.24695E+00 22712   0.532E+00    0.338E+01
DAV:  10    -0.682325278507E+03   -0.58630E-01   -0.96241E-01 23016   0.437E+00    0.236E+01
DAV:  11    -0.682546689703E+03   -0.22141E+00   -0.19367E+00 20032   0.620E+00    0.371E+01
DAV:  12    -0.682610082497E+03   -0.63393E-01   -0.70976E-01 22384   0.684E+00    0.102E+01
DAV:  13    -0.682618548586E+03   -0.84661E-02   -0.36017E-01 22992   0.201E+00    0.936E+00
DAV:  14    -0.682634678231E+03   -0.16130E-01   -0.20863E-01 23720   0.154E+00    0.290E+00
DAV:  15    -0.682647193541E+03   -0.12515E-01   -0.13226E-01 24352   0.964E-01    0.122E+00
DAV:  16    -0.682655819663E+03   -0.86261E-02   -0.87650E-02 24408   0.591E-01    0.311E-01
DAV:  17    -0.682661500818E+03   -0.56812E-02   -0.59285E-02 24608   0.437E-01    0.204E-01
DAV:  18    -0.682665428561E+03   -0.39277E-02   -0.40901E-02 24376   0.348E-01    0.138E-01
DAV:  19    -0.682668163495E+03   -0.27349E-02   -0.28837E-02 24736   0.271E-01    0.137E-01
DAV:  20    -0.682670126007E+03   -0.19625E-02   -0.20107E-02 24488   0.215E-01    0.112E-01
DAV:  21    -0.682671447572E+03   -0.13216E-02   -0.13146E-02 24520   0.168E-01    0.130E-01
DAV:  22    -0.682672305821E+03   -0.85825E-03   -0.87000E-03 23104   0.130E-01    0.426E-02
DAV:  23    -0.682672890139E+03   -0.58432E-03   -0.57665E-03 20264   0.104E-01    0.637E-02
DAV:  24    -0.682673264321E+03   -0.37418E-03   -0.36016E-03 16832   0.829E-02    0.175E-02
DAV:  25    -0.682673511252E+03   -0.24693E-03   -0.24498E-03 14056   0.680E-02    0.160E-02
DAV:  26    -0.682673682921E+03   -0.17167E-03   -0.16999E-03 11488   0.548E-02    0.256E-02
DAV:  27    -0.682673789499E+03   -0.10658E-03   -0.10684E-03 10240   0.425E-02    0.193E-02
DAV:  28    -0.682673859925E+03   -0.70426E-04   -0.70001E-04  9872   0.363E-02    0.197E-02
DAV:  29    -0.682673910067E+03   -0.50142E-04   -0.46643E-04 10576   0.333E-02    0.511E-02
DAV:  30    -0.682673938162E+03   -0.28095E-04   -0.31016E-04  9408   0.327E-02    0.333E-02
DAV:  31    -0.682673958215E+03   -0.20053E-04   -0.21327E-04  9344   0.242E-02    0.374E-02
DAV:  32    -0.682673971915E+03   -0.13700E-04   -0.14948E-04  9200   0.258E-02    0.388E-02
DAV:  33    -0.682673980457E+03   -0.85421E-05   -0.99605E-05  9128   0.196E-02
   1 F= -.68267398E+03 E0= -.68267398E+03  d E =-.326920E-17  mag=    28.0000

S319, as DFT relaxed it:
P1; a 6.842, b 8.042, c 19.604, α 90.0, β 91.2, γ 90.0
Ba 0.453 0.145 0.375
Ba 0.548 0.353 0.124
Ba 0.043 0.648 0.380
Ba 0.050 0.639 0.875
Eu 0.958 0.859 0.121
Eu 0.962 0.867 0.624
Eu 0.459 0.133 0.871
Eu 0.538 0.362 0.631
Zn 0.999 0.260 0.507
Zn 0.493 0.753 0.247
Zn 0.001 0.232 0.997
Zn 0.506 0.767 0.746
Br 0.381 0.730 0.123
Br 0.670 0.041 0.224
Br 0.084 0.227 0.122
Br 0.162 0.949 0.483
Br 0.331 0.448 0.272
Br 0.582 0.760 0.375
Br 0.175 0.924 0.270
Br 0.681 0.061 0.022
Br 0.911 0.264 0.380
Br 0.820 0.593 0.223
Br 0.845 0.565 0.025
Br 0.324 0.423 0.483
Br 0.379 0.719 0.628
Br 0.667 0.054 0.722
Br 0.112 0.228 0.629
Br 0.173 0.951 0.973
Br 0.350 0.424 0.776
Br 0.588 0.768 0.871
Br 0.178 0.931 0.773
Br 0.679 0.088 0.533
Br 0.879 0.266 0.876
Br 0.822 0.590 0.720
Br 0.832 0.555 0.532
Br 0.326 0.399 0.971
Ba has 9 Br at 3.21–3.83 Å; Eu has 8 Br at 3.06–3.37 Å; Zn has 5 or 6 Br at 2.48–2.95 Å.

The relaxation of S319 on the coarser k-mesh, printed by the script:
step   energy/eV  volume/Å³  force/(eV/Å)  pressure/GPa  cycles
   1  -682.63403   1070.535        0.1093         0.336      37
   2   -682.6249   1092.079        0.1081        -0.178      21
   3  -682.65623   1078.491        0.0164        -0.009      33

VASP's OSZICAR for S319, on the final 4×3×2 k-mesh:
       N       E                     dE             d eps       ncg     rms          rms(c)
DAV:   1     0.428086487086E+04    0.42809E+04   -0.13121E+05 13695   0.202E+03
DAV:   2     0.768983949398E+03   -0.35119E+04   -0.32575E+04 14471   0.581E+02
DAV:   3    -0.413160204654E+03   -0.11821E+04   -0.10826E+04 18692   0.324E+02
DAV:   4    -0.700312790556E+03   -0.28715E+03   -0.27546E+03 20544   0.199E+02
DAV:   5    -0.733247609765E+03   -0.32935E+02   -0.32451E+02 22568   0.877E+01
DAV:   6    -0.735492725641E+03   -0.22451E+01   -0.22217E+01 24008   0.214E+01    0.723E+01
DAV:   7    -0.681891803154E+03    0.53601E+02   -0.26099E+01 20264   0.543E+01    0.450E+01
DAV:   8    -0.682352216903E+03   -0.46041E+00   -0.90169E+00 22008   0.139E+01    0.335E+01
DAV:   9    -0.682263823757E+03    0.88393E-01   -0.23822E+00 22368   0.525E+00    0.339E+01
DAV:  10    -0.682311044902E+03   -0.47221E-01   -0.95874E-01 23040   0.454E+00    0.243E+01
DAV:  11    -0.682537195253E+03   -0.22615E+00   -0.19713E+00 20368   0.644E+00    0.382E+01
DAV:  12    -0.682604294639E+03   -0.67099E-01   -0.78804E-01 22454   0.719E+00    0.992E+00
DAV:  13    -0.682612065109E+03   -0.77705E-02   -0.38987E-01 22600   0.200E+00    0.976E+00
DAV:  14    -0.682629344701E+03   -0.17280E-01   -0.22192E-01 23838   0.167E+00    0.280E+00
DAV:  15    -0.682642758696E+03   -0.13414E-01   -0.14031E-01 24440   0.101E+00    0.126E+00
DAV:  16    -0.682651749578E+03   -0.89909E-02   -0.92702E-02 24326   0.618E-01    0.326E-01
DAV:  17    -0.682657892182E+03   -0.61426E-02   -0.62812E-02 24552   0.443E-01    0.205E-01
DAV:  18    -0.682662087542E+03   -0.41954E-02   -0.43642E-02 24435   0.358E-01    0.151E-01
DAV:  19    -0.682665085100E+03   -0.29976E-02   -0.31356E-02 24664   0.274E-01    0.104E-01
DAV:  20    -0.682667139891E+03   -0.20548E-02   -0.21240E-02 24640   0.221E-01    0.102E-01
DAV:  21    -0.682668582315E+03   -0.14424E-02   -0.14143E-02 24568   0.168E-01    0.107E-01
DAV:  22    -0.682669457171E+03   -0.87486E-03   -0.88444E-03 23808   0.136E-01    0.407E-02
DAV:  23    -0.682670025309E+03   -0.56814E-03   -0.58273E-03 20936   0.102E-01    0.595E-02
DAV:  24    -0.682670439326E+03   -0.41402E-03   -0.38421E-03 18088   0.871E-02    0.233E-02
DAV:  25    -0.682670682147E+03   -0.24282E-03   -0.24930E-03 14336   0.656E-02    0.212E-02
DAV:  26    -0.682670852111E+03   -0.16996E-03   -0.16993E-03 11680   0.544E-02    0.279E-02
DAV:  27    -0.682670973907E+03   -0.12180E-03   -0.11887E-03 10248   0.422E-02    0.349E-02
DAV:  28    -0.682671051442E+03   -0.77535E-04   -0.75753E-04 10280   0.406E-02    0.444E-02
DAV:  29    -0.682671105580E+03   -0.54138E-04   -0.53021E-04 10104   0.347E-02    0.521E-02
DAV:  30    -0.682671137159E+03   -0.31579E-04   -0.34272E-04  9400   0.331E-02    0.553E-02
DAV:  31    -0.682671162388E+03   -0.25229E-04   -0.24315E-04 11648   0.352E-02    0.695E-02
DAV:  32    -0.682671174936E+03   -0.12548E-04   -0.14958E-04  9288   0.275E-02    0.742E-02
DAV:  33    -0.682671183053E+03   -0.81175E-05   -0.10094E-04  9168   0.224E-02
   1 F= -.68267118E+03 E0= -.68267118E+03  d E =-.184763E-21  mag=    28.0000

S335, as DFT relaxed it:
P-1; a 9.789, b 10.512, c 10.586, α 98.8, β 90.7, γ 90.9
Ba 2i 0.747 0.434 0.535
Ba 2i 0.244 0.025 0.417
Eu 2i 0.245 0.540 0.932
Eu 2i 0.743 0.918 0.029
Zn 2i 0.000 0.247 0.233
Zn 2i 0.507 0.749 0.247
Br 2i 0.949 0.494 0.312
Br 2i 0.745 0.305 0.794
Br 2i 0.947 0.676 0.994
Br 2i 0.457 0.820 0.495
Br 2i 0.951 0.997 0.839
Br 2i 0.248 0.796 0.830
Br 2i 0.557 0.516 0.307
Br 2i 0.546 0.017 0.830
Br 2i 0.952 0.187 0.472
Br 2i 0.251 0.285 0.289
Br 2i 0.248 0.178 0.712
Br 2i 0.443 0.332 0.994
Ba has 8 or 9 Br at 3.21–3.82 Å; Eu has 8 Br at 3.05–3.35 Å; Zn has 6 Br at 2.51–2.76 Å.

The relaxation of S335 on the coarser k-mesh, printed by the script:
step   energy/eV  volume/Å³  force/(eV/Å)  pressure/GPa  cycles
   1  -682.59472   1068.907        0.1115         0.343      35
   2  -682.58098   1090.422        0.1096        -0.195      21
   3    -682.617   1076.094        0.0249         -0.01      30

VASP's OSZICAR for S335, on the final 3×3×3 k-mesh:
       N       E                     dE             d eps       ncg     rms          rms(c)
DAV:   1     0.428024235128E+04    0.42802E+04   -0.13118E+05 13706   0.202E+03
DAV:   2     0.771171928612E+03   -0.35091E+04   -0.32534E+04 14387   0.581E+02
DAV:   3    -0.409936456247E+03   -0.11811E+04   -0.10815E+04 18676   0.325E+02
DAV:   4    -0.699895827201E+03   -0.28996E+03   -0.27786E+03 20532   0.199E+02
DAV:   5    -0.733094720612E+03   -0.33199E+02   -0.32703E+02 22592   0.882E+01
DAV:   6    -0.735346784799E+03   -0.22521E+01   -0.22281E+01 23984   0.214E+01    0.719E+01
DAV:   7    -0.681801006568E+03    0.53546E+02   -0.26089E+01 20184   0.538E+01    0.446E+01
DAV:   8    -0.682301724436E+03   -0.50072E+00   -0.90871E+00 21912   0.137E+01    0.330E+01
DAV:   9    -0.682219573471E+03    0.82151E-01   -0.25105E+00 22592   0.535E+00    0.338E+01
DAV:  10    -0.682253113610E+03   -0.33540E-01   -0.99418E-01 22976   0.462E+00    0.236E+01
DAV:  11    -0.682509006801E+03   -0.25589E+00   -0.19439E+00 20136   0.630E+00    0.376E+01
DAV:  12    -0.682544854532E+03   -0.35848E-01   -0.72271E-01 22488   0.709E+00    0.116E+01
DAV:  13    -0.682562281977E+03   -0.17427E-01   -0.35031E-01 22776   0.188E+00    0.101E+01
DAV:  14    -0.682578858962E+03   -0.16577E-01   -0.21126E-01 23835   0.174E+00    0.283E+00
DAV:  15    -0.682592459170E+03   -0.13600E-01   -0.13024E-01 24720   0.925E-01    0.139E+00
DAV:  16    -0.682601068927E+03   -0.86098E-02   -0.86480E-02 23979   0.615E-01    0.284E-01
DAV:  17    -0.682606796689E+03   -0.57278E-02   -0.58475E-02 24712   0.480E-01    0.259E-01
DAV:  18    -0.682610751521E+03   -0.39548E-02   -0.40970E-02 24515   0.340E-01    0.200E-01
DAV:  19    -0.682613480533E+03   -0.27290E-02   -0.28627E-02 24464   0.268E-01    0.126E-01
DAV:  20    -0.682615322840E+03   -0.18423E-02   -0.19163E-02 24435   0.212E-01    0.751E-02
DAV:  21    -0.682616601972E+03   -0.12791E-02   -0.12573E-02 24640   0.164E-01    0.985E-02
DAV:  22    -0.682617420519E+03   -0.81855E-03   -0.82694E-03 23656   0.136E-01    0.211E-02
DAV:  23    -0.682617953335E+03   -0.53282E-03   -0.52650E-03 20488   0.101E-01    0.387E-02
DAV:  24    -0.682618337624E+03   -0.38429E-03   -0.37150E-03 17384   0.812E-02    0.246E-02
DAV:  25    -0.682618575148E+03   -0.23752E-03   -0.24360E-03 14096   0.687E-02    0.204E-02
DAV:  26    -0.682618731465E+03   -0.15632E-03   -0.16086E-03 11776   0.503E-02    0.284E-02
DAV:  27    -0.682618834822E+03   -0.10336E-03   -0.10023E-03 10240   0.429E-02    0.237E-02
DAV:  28    -0.682618891357E+03   -0.56534E-04   -0.63607E-04  9856   0.346E-02    0.267E-02
DAV:  29    -0.682618934797E+03   -0.43440E-04   -0.42797E-04  9504   0.317E-02    0.133E-02
DAV:  30    -0.682618963687E+03   -0.28890E-04   -0.29584E-04  9304   0.260E-02    0.103E-02
DAV:  31    -0.682618978429E+03   -0.14743E-04   -0.18628E-04  9280   0.256E-02    0.127E-02
DAV:  32    -0.682618991203E+03   -0.12773E-04   -0.11284E-04  9256   0.216E-02    0.630E-03
DAV:  33    -0.682618995928E+03   -0.47252E-05   -0.75814E-05  9192   0.216E-02
   1 F= -.68261900E+03 E0= -.68261900E+03  d E =-.628992E-17  mag=    28.0000

S321, as DFT relaxed it:
P1; a 6.848, b 12.695, c 18.848, α 98.5, β 90.9, γ 91.0
Ba 0.045 0.791 0.966
Ba 0.551 0.222 0.038
Ba 0.955 0.380 0.865
Ba 0.053 0.456 0.300
Ba 0.553 0.884 0.371
Ba 0.056 0.118 0.629
Eu 0.461 0.621 0.125
Eu 0.461 0.286 0.461
Eu 0.961 0.042 0.204
Eu 0.541 0.548 0.702
Eu 0.459 0.950 0.795
Eu 0.965 0.703 0.538
Zn 0.005 0.753 0.244
Zn 0.501 0.589 0.913
Zn 0.001 0.416 0.581
Zn 0.505 0.242 0.255
Zn 0.000 0.086 0.912
Zn 0.512 0.897 0.593
Br 0.585 0.747 0.005
Br 0.345 0.397 0.161
Br 0.879 0.581 0.176
Br 0.833 0.352 0.696
Br 0.665 0.460 0.999
Br 0.407 0.428 0.822
Br 0.819 0.612 0.838
Br 0.328 0.665 0.282
Br 0.082 0.253 0.995
Br 0.182 0.558 0.989
Br 0.175 0.817 0.135
Br 0.673 0.170 0.872
Br 0.586 0.409 0.340
Br 0.350 0.063 0.493
Br 0.884 0.245 0.505
Br 0.841 0.014 0.042
Br 0.675 0.118 0.331
Br 0.377 0.096 0.160
Br 0.827 0.266 0.182
Br 0.330 0.330 0.618
Br 0.085 0.921 0.327
Br 0.183 0.220 0.327
Br 0.171 0.481 0.470
Br 0.682 0.844 0.204
Br 0.592 0.068 0.673
Br 0.340 0.721 0.827
Br 0.881 0.914 0.841
Br 0.847 0.678 0.377
Br 0.674 0.773 0.670
Br 0.380 0.759 0.496
Br 0.828 0.925 0.517
Br 0.324 0.997 0.950
Br 0.115 0.588 0.659
Br 0.182 0.884 0.663
Br 0.171 0.147 0.800
Br 0.680 0.511 0.546
Ba has 8 or 9 Br at 3.21–3.84 Å; Eu has 8 Br at 3.05–3.39 Å; Zn has 5 or 6 Br at 2.48–2.95 Å.

The relaxation of S321 on the coarser k-mesh, printed by the script:
step    energy/eV  volume/Å³  force/(eV/Å)  pressure/GPa  cycles
   1  -1023.98034   1608.976        0.1149         0.307      33
   2  -1023.96322   1641.359        0.1109        -0.183      21
   3  -1024.01239   1620.054         0.021        -0.009      30

VASP's OSZICAR for S321, on the final 4×2×2 k-mesh:
       N       E                     dE             d eps       ncg     rms          rms(c)
DAV:   1     0.637688847873E+04    0.63769E+04   -0.19672E+05 18036   0.199E+03
DAV:   2     0.112774611047E+04   -0.52491E+04   -0.48339E+04 18936   0.575E+02
DAV:   3    -0.630834161036E+03   -0.17586E+04   -0.16074E+04 24312   0.318E+02
DAV:   4    -0.104933901251E+04   -0.41850E+03   -0.40116E+03 26304   0.194E+02
DAV:   5    -0.109989535292E+04   -0.50556E+02   -0.49802E+02 29352   0.883E+01
DAV:   6    -0.110331948164E+04   -0.34241E+01   -0.33881E+01 31368   0.217E+01    0.886E+01
DAV:   7    -0.102285293458E+04    0.80467E+02   -0.38510E+01 26340   0.540E+01    0.556E+01
DAV:   8    -0.102355298969E+04   -0.70006E+00   -0.13520E+01 28560   0.137E+01    0.408E+01
DAV:   9    -0.102340333878E+04    0.14965E+00   -0.37290E+00 29376   0.534E+00    0.415E+01
DAV:  10    -0.102347276233E+04   -0.69424E-01   -0.14790E+00 30096   0.459E+00    0.291E+01
DAV:  11    -0.102382610734E+04   -0.35335E+00   -0.28648E+00 26556   0.619E+00    0.460E+01
DAV:  12    -0.102390870565E+04   -0.82598E-01   -0.11000E+00 29376   0.689E+00    0.132E+01
DAV:  13    -0.102392455334E+04   -0.15848E-01   -0.54447E-01 29760   0.200E+00    0.118E+01
DAV:  14    -0.102394893792E+04   -0.24385E-01   -0.31396E-01 30984   0.160E+00    0.371E+00
DAV:  15    -0.102396812482E+04   -0.19187E-01   -0.19574E-01 31944   0.920E-01    0.189E+00
DAV:  16    -0.102398027063E+04   -0.12146E-01   -0.12867E-01 31836   0.606E-01    0.643E-01
DAV:  17    -0.102398873348E+04   -0.84629E-02   -0.86455E-02 32136   0.415E-01    0.216E-01
DAV:  18    -0.102399442870E+04   -0.56952E-02   -0.59497E-02 31560   0.350E-01    0.185E-01
DAV:  19    -0.102399835579E+04   -0.39271E-02   -0.41563E-02 32208   0.271E-01    0.150E-01
DAV:  20    -0.102400102836E+04   -0.26726E-02   -0.27703E-02 32124   0.217E-01    0.112E-01
DAV:  21    -0.102400301639E+04   -0.19880E-02   -0.19952E-02 31668   0.163E-01    0.158E-01
DAV:  22    -0.102400434434E+04   -0.13280E-02   -0.13450E-02 31104   0.138E-01    0.588E-02
DAV:  23    -0.102400517254E+04   -0.82820E-03   -0.83779E-03 27804   0.104E-01    0.561E-02
DAV:  24    -0.102400574875E+04   -0.57621E-03   -0.54507E-03 23352   0.834E-02    0.319E-02
DAV:  25    -0.102400610052E+04   -0.35177E-03   -0.35657E-03 19356   0.685E-02    0.162E-02
DAV:  26    -0.102400635295E+04   -0.25243E-03   -0.24290E-03 15504   0.537E-02    0.157E-02
DAV:  27    -0.102400653525E+04   -0.18230E-03   -0.18115E-03 13092   0.430E-02    0.176E-02
DAV:  28    -0.102400664507E+04   -0.10982E-03   -0.11060E-03 12732   0.377E-02    0.228E-02
DAV:  29    -0.102400671796E+04   -0.72893E-04   -0.71145E-04 12948   0.302E-02    0.382E-02
DAV:  30    -0.102400676178E+04   -0.43820E-04   -0.45874E-04 12192   0.296E-02    0.473E-02
DAV:  31    -0.102400678823E+04   -0.26450E-04   -0.29371E-04 11988   0.230E-02    0.466E-02
DAV:  32    -0.102400680640E+04   -0.18169E-04   -0.19372E-04 11880   0.232E-02    0.461E-02
DAV:  33    -0.102400681571E+04   -0.93149E-05   -0.12665E-04 11724   0.194E-02
   1 F= -.10240068E+04 E0= -.10240068E+04  d E =-.395925E-20  mag=    42.0000

S281, as DFT relaxed it:
P212121; a 6.578, b 11.300, c 15.221, α 90.0, β 90.0, γ 90.0
Ba 4a 0.966 0.123 0.341
Eu 4a 0.458 0.438 0.320
Zn 4a 0.468 0.470 0.992
Br 4a 0.194 0.333 0.477
Br 4a 0.178 0.644 0.375
Br 4a 0.831 0.472 0.991
Br 4a 0.327 0.387 0.124
Br 4a 0.106 0.894 0.224
Br 4a 0.443 0.165 0.296
Ba has 9 Br at 3.25–3.54 Å; Eu has 7 Br at 2.99–3.19 Å; Zn has 4 Br at 2.39–2.48 Å.

The relaxation of S281 on the coarser k-mesh, printed by the script:
step   energy/eV  volume/Å³  force/(eV/Å)  pressure/GPa  cycles
   1  -682.59761   1125.701        0.0746         0.228      35
   2  -682.58461   1148.347        0.0741        -0.158      22
   3  -682.61714     1131.3        0.0137         0.002      34

VASP's OSZICAR for S281, on the final 4×2×2 k-mesh:
       N       E                     dE             d eps       ncg     rms          rms(c)
DAV:   1     0.433999083254E+04    0.43400E+04   -0.12829E+05 11968   0.196E+03
DAV:   2     0.796289835445E+03   -0.35437E+04   -0.32797E+04 12352   0.570E+02
DAV:   3    -0.409895624789E+03   -0.12062E+04   -0.11020E+04 16280   0.320E+02
DAV:   4    -0.700251493516E+03   -0.29036E+03   -0.27888E+03 17720   0.197E+02
DAV:   5    -0.733669838895E+03   -0.33418E+02   -0.32933E+02 19616   0.871E+01
DAV:   6    -0.735891161981E+03   -0.22213E+01   -0.21998E+01 20768   0.214E+01    0.733E+01
DAV:   7    -0.682055542391E+03    0.53836E+02   -0.25788E+01 17704   0.554E+01    0.459E+01
DAV:   8    -0.682488703773E+03   -0.43316E+00   -0.88851E+00 19032   0.136E+01    0.346E+01
DAV:   9    -0.682319539489E+03    0.16916E+00   -0.25212E+00 19416   0.549E+00    0.343E+01
DAV:  10    -0.682398320321E+03   -0.78781E-01   -0.10202E+00 20040   0.488E+00    0.232E+01
DAV:  11    -0.682571289277E+03   -0.17297E+00   -0.16618E+00 18304   0.563E+00    0.304E+01
DAV:  12    -0.682662951239E+03   -0.91662E-01   -0.75828E-01 19664   0.664E+00    0.821E+00
DAV:  13    -0.682668303764E+03   -0.53525E-02   -0.38512E-01 20120   0.220E+00    0.747E+00
DAV:  14    -0.682686388502E+03   -0.18085E-01   -0.20633E-01 20864   0.158E+00    0.160E+00
DAV:  15    -0.682698258403E+03   -0.11870E-01   -0.13634E-01 20992   0.970E-01    0.620E-01
DAV:  16    -0.682706942738E+03   -0.86843E-02   -0.88217E-02 21392   0.574E-01    0.273E-01
DAV:  17    -0.682712894842E+03   -0.59521E-02   -0.60056E-02 21488   0.403E-01    0.143E-01
DAV:  18    -0.682716988660E+03   -0.40938E-02   -0.42203E-02 21488   0.335E-01    0.151E-01
DAV:  19    -0.682719796486E+03   -0.28078E-02   -0.29685E-02 20968   0.268E-01    0.929E-02
DAV:  20    -0.682721761667E+03   -0.19652E-02   -0.19700E-02 21488   0.201E-01    0.114E-01
DAV:  21    -0.682723086306E+03   -0.13246E-02   -0.13408E-02 21320   0.158E-01    0.730E-02
DAV:  22    -0.682723903157E+03   -0.81685E-03   -0.83329E-03 20808   0.125E-01    0.617E-02
DAV:  23    -0.682724457608E+03   -0.55445E-03   -0.54096E-03 18808   0.983E-02    0.600E-02
DAV:  24    -0.682724820539E+03   -0.36293E-03   -0.34712E-03 15920   0.835E-02    0.201E-02
DAV:  25    -0.682725053468E+03   -0.23293E-03   -0.24015E-03 12648   0.594E-02    0.145E-02
DAV:  26    -0.682725212583E+03   -0.15912E-03   -0.16216E-03 10032   0.532E-02    0.145E-02
DAV:  27    -0.682725318044E+03   -0.10546E-03   -0.10648E-03  8792   0.387E-02    0.167E-02
DAV:  28    -0.682725376441E+03   -0.58397E-04   -0.65825E-04  8552   0.362E-02    0.158E-02
DAV:  29    -0.682725418855E+03   -0.42414E-04   -0.40941E-04  8320   0.268E-02    0.213E-02
DAV:  30    -0.682725441314E+03   -0.22459E-04   -0.26270E-04  8264   0.276E-02    0.946E-03
DAV:  31    -0.682725458031E+03   -0.16718E-04   -0.17525E-04  8216   0.238E-02    0.122E-02
DAV:  32    -0.682725472756E+03   -0.14725E-04   -0.11262E-04  8056   0.204E-02    0.183E-02
DAV:  33    -0.682725475782E+03   -0.30259E-05   -0.69875E-05  7920   0.198E-02
   1 F= -.68272548E+03 E0= -.68272548E+03  d E =-.451578E-22  mag=    28.0000

S299, as DFT relaxed it:
P21; a 7.288, b 7.000, c 11.773, α 90.0, β 94.3, γ 90.0
Ba 2a 0.237 0.524 0.834
Eu 2a 0.726 0.476 0.522
Zn 2a 0.272 0.511 0.185
Br 2a 0.066 0.321 0.060
Br 2a 0.470 0.682 0.065
Br 2a 0.602 0.807 0.381
Br 2a 0.967 0.233 0.388
Br 2a 0.912 0.237 0.719
Br 2a 0.540 0.791 0.697
Ba has 8 Br at 3.25–3.39 Å; Eu has 7 Br at 2.95–3.37 Å; Zn has 4 Br at 2.41–2.43 Å.

The relaxation of S299 on the coarser k-mesh, printed by the script:
step   energy/eV  volume/Å³  force/(eV/Å)  pressure/GPa  cycles
   1  -341.22607    596.782        0.0849         0.137      33
   2  -341.21439    608.793        0.0872        -0.375      21
   3  -341.23326    599.507         0.016        -0.041      28
   4  -341.23357    598.895        0.0197         0.024      22

VASP's OSZICAR for S299, on the final 4×3×2 k-mesh:
       N       E                     dE             d eps       ncg     rms          rms(c)
DAV:   1     0.200687590776E+04    0.20069E+04   -0.66207E+04  6704   0.191E+03
DAV:   2     0.282203741406E+03   -0.17247E+04   -0.16035E+04  7400   0.539E+02
DAV:   3    -0.274402775652E+03   -0.55661E+03   -0.51523E+03  9760   0.298E+02
DAV:   4    -0.361106408131E+03   -0.86704E+02   -0.85218E+02 10648   0.156E+02
DAV:   5    -0.367591024412E+03   -0.64846E+01   -0.64188E+01 11048   0.515E+01
DAV:   6    -0.368222748592E+03   -0.63172E+00   -0.62772E+00 11576   0.147E+01    0.527E+01
DAV:   7    -0.341003957073E+03    0.27219E+02   -0.12256E+01 10144   0.540E+01    0.331E+01
DAV:   8    -0.341138166743E+03   -0.13421E+00   -0.47898E+00 11144   0.136E+01    0.264E+01
DAV:   9    -0.341069445418E+03    0.68721E-01   -0.13175E+00 11568   0.447E+00    0.250E+01
DAV:  10    -0.341143511821E+03   -0.74066E-01   -0.41234E-01 11880   0.354E+00    0.167E+01
DAV:  11    -0.341162856496E+03   -0.19345E-01   -0.65220E-01 10608   0.508E+00    0.178E+01
DAV:  12    -0.341226522150E+03   -0.63666E-01   -0.32684E-01 11496   0.327E+00    0.178E+00
DAV:  13    -0.341220234826E+03    0.62873E-02   -0.16999E-01 11040   0.184E+00    0.232E+00
DAV:  14    -0.341226002072E+03   -0.57672E-02   -0.55037E-02 12480   0.969E-01    0.457E-01
DAV:  15    -0.341228259462E+03   -0.22574E-02   -0.34999E-02 11824   0.657E-01    0.175E-01
DAV:  16    -0.341230262236E+03   -0.20028E-02   -0.20877E-02 12528   0.399E-01    0.184E-01
DAV:  17    -0.341231559484E+03   -0.12972E-02   -0.12893E-02 12400   0.290E-01    0.111E-01
DAV:  18    -0.341232264747E+03   -0.70526E-03   -0.83108E-03 12368   0.251E-01    0.128E-01
DAV:  19    -0.341232788667E+03   -0.52392E-03   -0.54922E-03 12536   0.171E-01    0.405E-02
DAV:  20    -0.341233131689E+03   -0.34302E-03   -0.35836E-03 12408   0.124E-01    0.703E-02
DAV:  21    -0.341233367765E+03   -0.23608E-03   -0.24002E-03 12192   0.100E-01    0.476E-02
DAV:  22    -0.341233520671E+03   -0.15291E-03   -0.15303E-03 10576   0.696E-02    0.578E-02
DAV:  23    -0.341233636674E+03   -0.11600E-03   -0.99029E-04  9168   0.619E-02    0.621E-02
DAV:  24    -0.341233692156E+03   -0.55481E-04   -0.63878E-04  7520   0.485E-02    0.561E-02
DAV:  25    -0.341233716239E+03   -0.24083E-04   -0.42248E-04  7232   0.442E-02    0.550E-02
DAV:  26    -0.341233736337E+03   -0.20098E-04   -0.26517E-04  6576   0.443E-02    0.386E-02
DAV:  27    -0.341233756354E+03   -0.20017E-04   -0.16567E-04  5440   0.344E-02    0.207E-02
DAV:  28    -0.341233769294E+03   -0.12940E-04   -0.11324E-04  5216   0.265E-02    0.134E-02
DAV:  29    -0.341233777296E+03   -0.80013E-05   -0.77825E-05  5160   0.275E-02    0.506E-03
DAV:  30    -0.341233782219E+03   -0.49239E-05   -0.52655E-05  5136   0.186E-02
   1 F= -.34123378E+03 E0= -.34123378E+03  d E =-.519284E-32  mag=    14.0000

S2677, as DFT relaxed it:
P-3; a 7.347, b 7.347, c 10.919, α 90.0, β 90.0, γ 120.0
Ba 2d 0.333 0.667 0.379
Eu 2d 0.333 0.667 0.889
Zn 1a 0.000 0.000 0.000
Zn 1b 0.000 0.000 0.500
Br 6g 0.111 0.765 0.626
Br 6g 0.262 0.353 0.117
Ba has 9 Br at 3.22–3.54 Å; Eu has 9 Br at 3.05–3.55 Å; Zn has 6 Br at 2.64–2.66 Å.

The relaxation of S2677 on the coarser k-mesh, printed by the script:
step   energy/eV  volume/Å³  force/(eV/Å)  pressure/GPa  cycles
   1   -340.3299    504.394        0.0628         0.433      33
   2  -340.33315    514.546        0.0627        -0.226      22
   3  -340.34301    510.353        0.0066         0.019      24

VASP's OSZICAR for S2677, on the final 4×4×2 k-mesh:
       N       E                     dE             d eps       ncg     rms          rms(c)
DAV:   1     0.200871001682E+04    0.20087E+04   -0.67768E+04  3960   0.202E+03
DAV:   2     0.270134301939E+03   -0.17386E+04   -0.16138E+04  4392   0.571E+02
DAV:   3    -0.272072783170E+03   -0.54221E+03   -0.49973E+03  5504   0.299E+02
DAV:   4    -0.360134416255E+03   -0.88062E+02   -0.86034E+02  6216   0.155E+02
DAV:   5    -0.366519293800E+03   -0.63849E+01   -0.62957E+01  6368   0.507E+01
DAV:   6    -0.367109357285E+03   -0.59006E+00   -0.58385E+00  6664   0.140E+01    0.499E+01
DAV:   7    -0.340130679220E+03    0.26979E+02   -0.12443E+01  5752   0.555E+01    0.311E+01
DAV:   8    -0.340252170067E+03   -0.12149E+00   -0.46785E+00  6320   0.147E+01    0.243E+01
DAV:   9    -0.340236039350E+03    0.16131E-01   -0.12473E+00  6584   0.431E+00    0.230E+01
DAV:  10    -0.340242364014E+03   -0.63247E-02   -0.46320E-01  6328   0.394E+00    0.149E+01
DAV:  11    -0.340285628408E+03   -0.43264E-01   -0.59614E-01  5928   0.458E+00    0.157E+01
DAV:  12    -0.340331415837E+03   -0.45787E-01   -0.22576E-01  6808   0.315E+00    0.227E+00
DAV:  13    -0.340331158390E+03    0.25745E-03   -0.11889E-01  6712   0.186E+00    0.112E+00
DAV:  14    -0.340336127743E+03   -0.49694E-02   -0.55160E-02  7168   0.908E-01    0.460E-01
DAV:  15    -0.340337938434E+03   -0.18107E-02   -0.36465E-02  6752   0.665E-01    0.255E-01
DAV:  16    -0.340340122160E+03   -0.21837E-02   -0.22021E-02  7168   0.419E-01    0.111E-01
DAV:  17    -0.340341568746E+03   -0.14466E-02   -0.14756E-02  7016   0.307E-01    0.117E-01
DAV:  18    -0.340342490024E+03   -0.92128E-03   -0.96020E-03  7168   0.237E-01    0.911E-02
DAV:  19    -0.340343077696E+03   -0.58767E-03   -0.62191E-03  7088   0.183E-01    0.472E-02
DAV:  20    -0.340343439768E+03   -0.36207E-03   -0.39312E-03  7048   0.140E-01    0.465E-02
DAV:  21    -0.340343706111E+03   -0.26634E-03   -0.25248E-03  6792   0.103E-01    0.221E-02
DAV:  22    -0.340343871830E+03   -0.16572E-03   -0.16779E-03  6080   0.794E-02    0.247E-02
DAV:  23    -0.340343984129E+03   -0.11230E-03   -0.11015E-03  5472   0.639E-02    0.192E-02
DAV:  24    -0.340344055078E+03   -0.70949E-04   -0.72512E-04  4496   0.473E-02    0.196E-02
DAV:  25    -0.340344103419E+03   -0.48341E-04   -0.45908E-04  4088   0.393E-02    0.328E-02
DAV:  26    -0.340344139328E+03   -0.35909E-04   -0.31106E-04  3568   0.345E-02    0.477E-02
DAV:  27    -0.340344157204E+03   -0.17876E-04   -0.20121E-04  3176   0.310E-02    0.274E-02
DAV:  28    -0.340344170507E+03   -0.13303E-04   -0.13309E-04  3040   0.224E-02    0.334E-02
DAV:  29    -0.340344178561E+03   -0.80541E-05   -0.93075E-05  2984   0.220E-02    0.380E-02
DAV:  30    -0.340344181308E+03   -0.27476E-05   -0.59381E-05  2952   0.188E-02    0.293E-02
DAV:  31    -0.340344183385E+03   -0.20772E-05   -0.38406E-05  2944   0.168E-02
   1 F= -.34034418E+03 E0= -.34034418E+03  d E =-.126729E-13  mag=    14.0000

ZnBr2, as DFT relaxed it:
P42/nmc (origin choice 1); a 3.843, b 3.843, c 11.454, α 90.0, β 90.0, γ 90.0
Zn 2a 0.000 0.000 0.000
Br 4d 0.500 0.000 0.128
Zn has 4 Br at 2.42 Å.

The relaxation of ZnBr2 on the coarser k-mesh, printed by the script:
step  energy/eV  volume/Å³  force/(eV/Å)  pressure/GPa  cycles
   1  -75.29761    180.406        0.0385        -0.685       8
   2  -75.31369    176.814        0.0467        -0.466      11
   3  -75.33043    170.227        0.0238        -0.087      12
   4  -75.33119    168.441        0.0034         0.071      10
   5  -75.33118    169.151         0.002         0.007      11

VASP's OSZICAR for ZnBr2, on the final 6×6×2 k-mesh:
       N       E                     dE             d eps       ncg     rms          rms(c)
DAV:   1    -0.753679003494E+02   -0.75368E+02   -0.10346E+00  2488   0.165E+01    0.113E+00
DAV:   2    -0.753347975362E+02    0.33103E-01   -0.20401E-01  2360   0.153E+01    0.283E-01
DAV:   3    -0.753350640727E+02   -0.26654E-03   -0.10856E-02  2800   0.298E+00    0.166E-01
DAV:   4    -0.753350733481E+02   -0.92755E-05   -0.34331E-03  2632   0.544E-01    0.633E-02
DAV:   5    -0.753350873671E+02   -0.14019E-04   -0.32594E-04  2664   0.352E-01    0.252E-02
DAV:   6    -0.753350030626E+02    0.84304E-04   -0.77457E-05  2640   0.199E-01    0.508E-03
DAV:   7    -0.753350133642E+02   -0.10302E-04   -0.70627E-06  2184   0.319E-02    0.291E-03
DAV:   8    -0.753350156452E+02   -0.22809E-05   -0.19022E-06  1472   0.213E-02    0.937E-04
DAV:   9    -0.753350175414E+02   -0.18963E-05   -0.60174E-07  1232   0.124E-02    0.407E-04
DAV:  10    -0.753350175233E+02    0.18169E-07   -0.22270E-07  1160   0.133E-02
   1 F= -.75335018E+02 E0= -.75335018E+02  d E =-.332720E-13
